# Optical properties: Y2V4Cu3O16, polymorph S3

The nominal charges in Y2V4Cu3O16 are Y +3, V +5, Cu +2 and O -2.

Optical properties of Y2V4Cu3O16 in polymorph S3
Structure: S3 (P1), 50 atoms
Spins: collinear, with opposed sublattices, the lowest order found in this cell; U − J: Cu 3.6 eV, as calculated in VASP for this composition, chosen within the range tried to match HSE06's moment
Method: independent electrons in r²SCAN+rVV10+U, shifted by 0.87 eV to HSE06's gap
Left out: excitons, local fields (not in the ±; a field response has them), transitions that need a phonon, spin–orbit coupling in the spectrum, bands over 22 eV up, transitions within an open shell
Not converged: absorption just above the edge, and so its onset and a film's efficiency


VASP, diagonal of the static dielectric tensor before the shift (principal values and birefringence use the whole tensor)
     E(ev)        X           Y           Z
    0.000000    5.212663    4.912975    5.483105

VASP, HSE06's levels at the band edges (eV)
 spin component 2
 k-point     1 :       0.0000    0.0000    0.0000
  band No.  band energies     occupation
    227       2.4742      1.00000
    228       2.9342      1.00000
    229       5.9490      0.00000
    230       6.2545      0.00000
 spin component 1
 k-point     3 :       0.0000    0.5000    0.0000
  band No.  band energies     occupation
    225       2.4117      1.00000
    226       2.8546      1.00000
    227       5.8828      0.00000
    228       5.9912      0.00000

Direct transitions in r²SCAN+rVV10+U, with oscillator strengths f along x, y, z
lowest: 2.112 eV at (0, 0.333, 0) in spin 2, (O p 66% and Cu d 24%) → (Cu d 58%, V d 27% and O p 11%), f = 0.0005, 0.0010, 0.0100
lowest with f ≥ 0.05: 2.556 eV at (0, 0.333, 0) in spin 2, (O p 77% and Cu d 18%) → (Cu d 58%, V d 27% and O p 11%), f = 0.0017, 0.0078, 0.0510

First and highest prominent peaks of the mean ε₂ below 13 eV
5.06 eV: 5.37, O p → V d 53% and O p → O p 14%
8.16 eV: 5.55, O p → V d 34% and Cu d → V d 17%

Gap within each spin, in r²SCAN+U and in HSE06, both at 500 eV on a 3×2×1 mesh plus the band edges' points, with no rVV10 (eV)
spin 1: 2.12, 3.03
spin 2: 2.07, 2.95

Colour of daylight after 10 µm (CIELAB)
after the shift: L* 100, a* -1, b* 2
with no shift: L* 65, a* 63, b* 109

Values (± is the change between k-meshes, and at least the last digit; the spectrum's two meshes share their count along a₃)
Gap in r²SCAN+rVV10+U (eV): 2.08
Gap in HSE06 (eV): 2.95 ± 0.01
Least direct gap after the shift (eV): 2.98 ± 0.01
Mean electronic permittivity after the shift: 4.69 ± 0.01
Most that the missing bands could add to it, by the sum rule: 1.27
Mean permittivity with no shift: 5.20
Mean index at 589 nm: 2.263 ± 0.001
Birefringence at 589 nm without local fields: 0.131 ± 0.001
Abbe number: 16 ± 1
Energy at which absorption first reaches 1 per µm (eV): 3.38 ± 0.01
Absorption 0.5 eV above the least direct gap (1/µm): 2.1 ± 0.1
Ideal solar efficiency of a 500 nm film (%): 2.3 ± 0.1
Solar limit of a perfect absorber with the same gap (%): 5.2 ± 0.1



Wall time and hardware
r²SCAN+rVV10+U, self-consistent (for the spectrum), in VASP at 600 eV, 50 atoms of S3 (P1), 7 k-points, 276 bands: 2491 s on 16 CPU cores (AMD EPYC)
r²SCAN+rVV10+U, dielectric function at the held density (for the spectrum), in VASP at 600 eV, 50 atoms of S3 (P1), 4 k-points, 400 bands: 365 s on 16 CPU cores (AMD EPYC)
r²SCAN+rVV10+U, dielectric function at the held density (for the spectrum), in VASP at 600 eV, 50 atoms of S3 (P1), 7 k-points, 400 bands: 665 s on 16 CPU cores (AMD EPYC)
r²SCAN+rVV10+U, dipoles at single k-points at the held density (for the spectrum), in VASP at 600 eV, 50 atoms of S3 (P1), 3 k-points, 288 bands: 420 s on 16 CPU cores (AMD EPYC)
r²SCAN+U, self-consistent (for HSE06's gap), in VASP at 500 eV, 50 atoms of S3 (P1), 4 k-points, 276 bands: 453 s on 16 CPU cores (AMD EPYC)
r²SCAN+U, continued with the band edges' points (for HSE06's gap), in VASP at 500 eV, 50 atoms of S3 (P1), 5 k-points, 276 bands: 262 s on 16 CPU cores (AMD EPYC)
HSE06, self-consistent from converged r²SCAN+U orbitals (for HSE06's gap), in VASP at 500 eV, 50 atoms of S3 (P1), 5 k-points, 272 bands: 7058 s on 16 CPU cores (AMD EPYC)
r²SCAN+U, self-consistent (for the error bar of HSE06's gap), in VASP at 500 eV, 50 atoms of S3 (P1), 4 k-points, 273 bands: 506 s on 16 CPU cores (Intel(R) Xeon(R) Processor)
r²SCAN+U, continued with the band edges' points (for the error bar of HSE06's gap), in VASP at 500 eV, 50 atoms of S3 (P1), 5 k-points, 276 bands: 342 s on 16 CPU cores (Intel(R) Xeon(R) Processor)
HSE06, self-consistent from converged r²SCAN+U orbitals (for the error bar of HSE06's gap), in VASP at 500 eV, 50 atoms of S3 (P1), 5 k-points, 272 bands: 5185 s on 16 CPU cores (Intel(R) Xeon(R) Processor)

Further known sources of error: the limited number of empty bands.
